# HSE06 under pressure for S2: HfMo3F22

Its self-consistent runs, the preliminary ones and those for corrections included. Energies and band edges depend on the cutoff and k-points, and different programs and functionals share no zero. A gap that is reported also takes in k-points off these meshes
| Program | Functional | Cutoff (eV) | Cell | Å³/atom | k-points | Energy (eV) | Band edges on its mesh (eV) | Pressure (GPa) | Largest force (eV/Å) |
| --- | --- | --- | --- | --- | --- | --- | --- | --- | --- |
| Our DFT code | r2scan+rvv10 | 500 | Hf2Mo6F44 | 13.544 | 31 | −96894.46604 | 0.4774 4.6361 | 0.061 | 0.0014 |
| Our DFT code | r2scan+rvv10 | 500 | Hf2Mo6F44 | 13.681 | 31 | −96894.46054 | 0.3629 4.5290 | −0.086 | 0.0012 |
| Our DFT code | r2scan+rvv10 | 500 | Hf2Mo6F44 | 13.681 | 31 | −96894.46395 | 0.3541 4.5311 | −0.090 | 0.0017 |
| Our DFT code | r2scan+rvv10 | 500 | Hf2Mo6F44 | 13.681 | 31 | −96894.46379 | 0.3600 4.5229 | −0.089 | 0.0008 |
| Our DFT code | r2scan+rvv10 | 500 | Hf2Mo6F44 | 13.544 | 31 | −96894.46268 | 0.4830 4.6295 | 0.066 | 0.0007 |
| Our DFT code | r2scan+rvv10 | 500 | Hf2Mo6F44 | 13.544 | 31 | −96894.46297 | 0.4744 4.6366 | 0.073 | 0.0007 |
| Our DFT code | r2scan+rvv10 | 500 | Hf2Mo6F44 | 13.544 | 31 | −96894.46225 | 0.4784 4.6349 | 0.067 | 0.0008 |
| Our DFT code | r2scan+rvv10 | 500 | Hf2Mo6F44 | 13.276 | 31 | −96894.44622 | 0.7200 4.8558 | 0.410 | 0.0003 |
| Our DFT code | r2scan+rvv10 | 500 | Hf2Mo6F44 | 13.818 | 31 | −96894.45798 | 0.2416 4.4203 | −0.231 | 0.0021 |
| Our DFT code | r2scan+rvv10 | 500 | Hf2Mo6F44 | 13.276 | 31 | −96894.44617 | 0.7203 4.8557 | 0.410 | 0.0003 |
| Our DFT code | r2scan+rvv10 | 500 | Hf2Mo6F44 | 13.818 | 31 | −96894.45805 | 0.2414 4.4204 | −0.231 | 0.0021 |
| Our DFT code | hse06 | 500 | Hf2Mo6F44 | 13.544 | 6 | −96764.88432 | −0.5111 4.9523 |  |  |
| Our DFT code | r2scan+rvv10 | 500 | Hf2Mo6F44 | 13.276 | 10 | −96894.44601 | 0.7187 4.8557 |  |  |
| Our DFT code | r2scan+rvv10 | 500 | Hf2Mo6F44 | 13.544 | 10 | −96894.46616 | 0.4761 4.6361 |  |  |
| Our DFT code | r2scan+rvv10 | 500 | Hf2Mo6F44 | 13.818 | 10 | −96894.45812 | 0.2403 4.4204 |  |  |
| Our DFT code | hse06 | 500 | Hf2Mo6F44 | 13.276 | 6 | −96764.64534 | −0.2802 5.1766 |  |  |
| Our DFT code | hse06 | 500 | Hf2Mo6F44 | 13.544 | 6 | −96764.90720 | −0.5249 4.9553 |  |  |
| Our DFT code | hse06 | 500 | Hf2Mo6F44 | 13.818 | 6 | −96765.13543 | −0.7630 4.7377 |  |  |
